# The sliding calculation for S2: Ca2Hf3Se8S24

Its self-consistent runs
| Program | Functional | Cutoff (eV) | Cell | Å³/atom | k-points | Energy (eV) | Pressure (GPa) | Largest force (eV/Å) |
| --- | --- | --- | --- | --- | --- | --- | --- | --- |
| VASP | r2scan+rvv10 | 600 | Ca2Hf3Se8S24 | 25.094 | 10 | −489.75586 | 0.057 | 0.0232 |
| VASP | r2scan+rvv10 | 600 | Ca2Hf3Se8S24 | 28.722 | 10 | −488.41132 | 0.341 | 1.2873 |
| VASP | r2scan+rvv10 | 600 | Ca2Hf3Se8S24 | 25.369 | 10 | −489.73432 | −0.031 | 0.0672 |
| VASP | r2scan+rvv10 | 600 | Ca2Hf3Se8S24 | 29.325 | 10 | −488.70388 | 0.121 | 0.5291 |
| VASP | r2scan+rvv10 | 600 | Ca2Hf3Se8S24 | 30.021 | 10 | −488.76387 | 0.017 | 0.2081 |
| VASP | r2scan+rvv10 | 600 | Ca2Hf3Se8S24 | 28.374 | 10 | −488.06453 | 0.432 | 2.1258 |
| VASP | r2scan+rvv10 | 600 | Ca2Hf3Se8S24 | 29.127 | 10 | −488.58568 | 0.129 | 0.8147 |
| VASP | r2scan+rvv10 | 600 | Ca2Hf3Se8S24 | 29.455 | 10 | −488.66428 | 0.065 | 0.5210 |
| VASP | r2scan+rvv10 | 600 | Ca2Hf3Se8S24 | 30.035 | 10 | −488.70210 | 0.008 | 0.2463 |
| VASP | r2scan+rvv10 | 600 | Ca2Hf3Se8S24 | 27.733 | 10 | −488.01870 | 0.442 | 2.6850 |
| VASP | r2scan+rvv10 | 600 | Ca2Hf3Se8S24 | 28.418 | 10 | −488.49412 | 0.179 | 1.2610 |
| VASP | r2scan+rvv10 | 600 | Ca2Hf3Se8S24 | 28.817 | 10 | −488.62512 | 0.093 | 0.7762 |
| VASP | r2scan+rvv10 | 600 | Ca2Hf3Se8S24 | 29.059 | 10 | −488.66943 | 0.057 | 0.5735 |
| VASP | r2scan+rvv10 | 600 | Ca2Hf3Se8S24 | 29.217 | 10 | −488.68779 | 0.039 | 0.4700 |
| VASP | r2scan+rvv10 | 600 | Ca2Hf3Se8S24 | 29.711 | 10 | −488.70779 | 0.003 | 0.2601 |
| VASP | r2scan+rvv10 | 600 | Ca2Hf3Se8S24 | 28.136 | 10 | −488.45823 | 0.323 | 1.6035 |
| VASP | r2scan+rvv10 | 600 | Ca2Hf3Se8S24 | 28.740 | 10 | −488.75655 | 0.110 | 0.6044 |
| VASP | r2scan+rvv10 | 600 | Ca2Hf3Se8S24 | 29.491 | 10 | −488.81638 | 0.002 | 0.1977 |
| VASP | r2scan+rvv10 | 600 | Ca2Hf3Se8S24 | 29.297 | 10 | −488.81888 | 0.019 | 0.2535 |
| VASP | r2scan+rvv10 | 600 | Ca2Hf3Se8S24 | 27.549 | 10 | −488.27403 | 0.396 | 1.8717 |
| VASP | r2scan+rvv10 | 600 | Ca2Hf3Se8S24 | 28.213 | 10 | −488.67782 | 0.143 | 0.8492 |
| VASP | r2scan+rvv10 | 600 | Ca2Hf3Se8S24 | 28.542 | 10 | −488.75886 | 0.073 | 0.5415 |
| VASP | r2scan+rvv10 | 600 | Ca2Hf3Se8S24 | 29.196 | 10 | −488.79655 | 0.001 | 0.2308 |
| VASP | r2scan+rvv10 | 600 | Ca2Hf3Se8S24 | 29.041 | 10 | −488.79744 | 0.012 | 0.2766 |
| VASP | r2scan+rvv10 | 600 | Ca2Hf3Se8S24 | 28.667 | 10 | −488.23189 | 0.373 | 1.2571 |
| VASP | r2scan+rvv10 | 600 | Ca2Hf3Se8S24 | 29.363 | 10 | −488.64456 | 0.116 | 0.3971 |
| VASP | r2scan+rvv10 | 600 | Ca2Hf3Se8S24 | 30.202 | 10 | −488.72451 | 0.007 | 0.1629 |
| VASP | r2scan+rvv10 | 600 | Ca2Hf3Se8S24 | 30.046 | 10 | −488.72548 | 0.017 | 0.1711 |
| VASP | r2scan+rvv10 | 600 | Ca2Hf3Se8S24 | 26.725 | 10 | −489.07199 | 0.166 | 0.4332 |
| VASP | r2scan+rvv10 | 600 | Ca2Hf3Se8S24 | 26.895 | 10 | −489.09115 | 0.118 | 0.3818 |
| VASP | r2scan+rvv10 | 600 | Ca2Hf3Se8S24 | 27.117 | 10 | −489.09878 | 0.068 | 0.3231 |
| VASP | r2scan+rvv10 | 600 | Ca2Hf3Se8S24 | 28.850 | 10 | −488.51242 | 0.256 | 1.0462 |
| VASP | r2scan+rvv10 | 600 | Ca2Hf3Se8S24 | 29.369 | 10 | −488.71804 | 0.094 | 0.4945 |
| VASP | r2scan+rvv10 | 600 | Ca2Hf3Se8S24 | 29.959 | 10 | −488.76661 | 0.013 | 0.2036 |
| VASP | r2scan+rvv10 | 600 | Ca2Hf3Se8S24 | 27.275 | 10 | −488.65684 | 0.328 | 0.9401 |
| VASP | r2scan+rvv10 | 600 | Ca2Hf3Se8S24 | 27.760 | 10 | −488.84244 | 0.145 | 0.4518 |
| VASP | r2scan+rvv10 | 600 | Ca2Hf3Se8S24 | 28.540 | 10 | −488.89429 | 0.007 | 0.1914 |
| VASP | r2scan+rvv10 | 600 | Ca2Hf3Se8S24 | 28.293 | 10 | −488.89809 | 0.036 | 0.2116 |
| VASP | r2scan+rvv10 | 600 | Ca2Hf3Se8S24 | 27.238 | 10 | −488.45754 | 0.393 | 1.5661 |
| VASP | r2scan+rvv10 | 600 | Ca2Hf3Se8S24 | 27.694 | 10 | −488.65027 | 0.224 | 1.0457 |
| VASP | r2scan+rvv10 | 600 | Ca2Hf3Se8S24 | 28.011 | 10 | −488.73261 | 0.141 | 0.7522 |
| VASP | r2scan+rvv10 | 600 | Ca2Hf3Se8S24 | 28.227 | 10 | −488.76802 | 0.096 | 0.5872 |
| VASP | r2scan+rvv10 | 600 | Ca2Hf3Se8S24 | 28.007 | 10 | −488.75724 | 0.265 | 0.7317 |
| VASP | r2scan+rvv10 | 600 | Ca2Hf3Se8S24 | 28.405 | 10 | −488.86921 | 0.127 | 0.4253 |
| VASP | r2scan+rvv10 | 600 | Ca2Hf3Se8S24 | 28.824 | 10 | −488.89707 | 0.043 | 0.2428 |
| VASP | r2scan+rvv10 | 600 | Ca2Hf3Se8S24 | 27.513 | 10 | −488.62073 | 0.273 | 1.3663 |
| VASP | r2scan+rvv10 | 600 | Ca2Hf3Se8S24 | 27.980 | 10 | −488.80140 | 0.130 | 0.7751 |
| VASP | r2scan+rvv10 | 600 | Ca2Hf3Se8S24 | 28.238 | 10 | −488.84954 | 0.076 | 0.5437 |
| VASP | r2scan+rvv10 | 600 | Ca2Hf3Se8S24 | 28.735 | 10 | −488.87483 | 0.011 | 0.2580 |
| VASP | r2scan+rvv10 | 600 | Ca2Hf3Se8S24 | 28.649 | 10 | −488.63099 | 0.279 | 0.8891 |
| VASP | r2scan+rvv10 | 600 | Ca2Hf3Se8S24 | 29.129 | 10 | −488.79745 | 0.113 | 0.4107 |
| VASP | r2scan+rvv10 | 600 | Ca2Hf3Se8S24 | 29.574 | 10 | −488.82965 | 0.033 | 0.1887 |
| VASP | r2scan+rvv10 | 600 | Ca2Hf3Se8S24 | 26.652 | 10 | −488.90336 | 0.244 | 0.4804 |
| VASP | r2scan+rvv10 | 600 | Ca2Hf3Se8S24 | 27.000 | 10 | −488.99114 | 0.134 | 0.3195 |
| VASP | r2scan+rvv10 | 600 | Ca2Hf3Se8S24 | 27.529 | 10 | −489.02125 | 0.031 | 0.2257 |
| VASP | r2scan+rvv10 | 600 | Ca2Hf3Se8S24 | 26.029 | 10 | −489.00170 | 0.261 | 0.7636 |
| VASP | r2scan+rvv10 | 600 | Ca2Hf3Se8S24 | 26.346 | 10 | −489.07735 | 0.149 | 0.5365 |
| VASP | r2scan+rvv10 | 600 | Ca2Hf3Se8S24 | 27.069 | 10 | −489.10472 | −0.002 | 0.2200 |
| VASP | r2scan+rvv10 | 600 | Ca2Hf3Se8S24 | 26.743 | 10 | −489.11197 | 0.051 | 0.3298 |
| VASP | r2scan+rvv10 | 600 | Ca2Hf3Se8S24 | 28.868 | 10 | −488.38133 | 0.341 | 1.0808 |
| VASP | r2scan+rvv10 | 600 | Ca2Hf3Se8S24 | 29.500 | 10 | −488.69790 | 0.108 | 0.3974 |
| VASP | r2scan+rvv10 | 600 | Ca2Hf3Se8S24 | 30.098 | 10 | −488.75187 | 0.019 | 0.1812 |
| VASP | r2scan+rvv10 | 600 | Ca2Hf3Se8S24 | 27.201 | 10 | −488.63349 | 0.251 | 1.1390 |
| VASP | r2scan+rvv10 | 600 | Ca2Hf3Se8S24 | 27.557 | 10 | −488.74152 | 0.152 | 0.8179 |
| VASP | r2scan+rvv10 | 600 | Ca2Hf3Se8S24 | 27.808 | 10 | −488.79104 | 0.099 | 0.6320 |
| VASP | r2scan+rvv10 | 600 | Ca2Hf3Se8S24 | 27.984 | 10 | −488.81441 | 0.070 | 0.5223 |
| VASP | r2scan+rvv10 | 600 | Ca2Hf3Se8S24 | 28.337 | 10 | −488.20389 | 0.372 | 1.8319 |
| VASP | r2scan+rvv10 | 600 | Ca2Hf3Se8S24 | 29.002 | 10 | −488.59772 | 0.129 | 0.7746 |
| VASP | r2scan+rvv10 | 600 | Ca2Hf3Se8S24 | 29.317 | 10 | −488.67174 | 0.069 | 0.5088 |
| VASP | r2scan+rvv10 | 600 | Ca2Hf3Se8S24 | 29.973 | 10 | −488.71183 | 0.004 | 0.2192 |
| VASP | r2scan+rvv10 | 600 | Ca2Hf3Se8S24 | 27.275 | 10 | −488.77237 | 0.233 | 1.0072 |
| VASP | r2scan+rvv10 | 600 | Ca2Hf3Se8S24 | 27.659 | 10 | −488.88334 | 0.117 | 0.6793 |
| VASP | r2scan+rvv10 | 600 | Ca2Hf3Se8S24 | 28.306 | 10 | −488.92341 | 0.012 | 0.2959 |
| VASP | r2scan+rvv10 | 600 | Ca2Hf3Se8S24 | 28.139 | 10 | −488.92479 | 0.031 | 0.3750 |
| VASP | r2scan+rvv10 | 600 | Ca2Hf3Se8S24 | 27.879 | 10 | −488.52540 | 0.357 | 0.8421 |
| VASP | r2scan+rvv10 | 600 | Ca2Hf3Se8S24 | 28.412 | 10 | −488.75636 | 0.150 | 0.5075 |
| VASP | r2scan+rvv10 | 600 | Ca2Hf3Se8S24 | 29.306 | 10 | −488.81806 | 0.004 | 0.2066 |
| VASP | r2scan+rvv10 | 600 | Ca2Hf3Se8S24 | 28.995 | 10 | −488.82338 | 0.036 | 0.2787 |
| VASP | r2scan+rvv10 | 600 | Ca2Hf3Se8S24 | 28.704 | 10 | −488.34108 | 0.288 | 1.4066 |
| VASP | r2scan+rvv10 | 600 | Ca2Hf3Se8S24 | 29.334 | 10 | −488.66873 | 0.090 | 0.5823 |
| VASP | r2scan+rvv10 | 600 | Ca2Hf3Se8S24 | 30.114 | 10 | −488.73877 | 0.001 | 0.2154 |
| VASP | r2scan+rvv10 | 600 | Ca2Hf3Se8S24 | 28.374 | 10 | −488.38074 | 0.329 | 1.5980 |
| VASP | r2scan+rvv10 | 600 | Ca2Hf3Se8S24 | 29.019 | 10 | −488.71772 | 0.102 | 0.5321 |
| VASP | r2scan+rvv10 | 600 | Ca2Hf3Se8S24 | 29.706 | 10 | −488.77938 | 0.007 | 0.1661 |
| VASP | r2scan+rvv10 | 600 | Ca2Hf3Se8S24 | 26.010 | 10 | −489.16863 | 0.129 | 0.7585 |
| VASP | r2scan+rvv10 | 600 | Ca2Hf3Se8S24 | 26.142 | 10 | −489.17975 | 0.093 | 0.6910 |
| VASP | r2scan+rvv10 | 600 | Ca2Hf3Se8S24 | 26.298 | 10 | −489.18408 | 0.057 | 0.6169 |
| VASP | r2scan+rvv10 | 600 | Ca2Hf3Se8S24 | 29.088 | 10 | −488.33683 | 0.357 | 0.9581 |
| VASP | r2scan+rvv10 | 600 | Ca2Hf3Se8S24 | 29.744 | 10 | −488.67615 | 0.111 | 0.3307 |
| VASP | r2scan+rvv10 | 600 | Ca2Hf3Se8S24 | 30.308 | 10 | −488.72965 | 0.025 | 0.1660 |
| VASP | r2scan+rvv10 | 600 | Ca2Hf3Se8S24 | 27.000 | 10 | −488.75816 | 0.262 | 0.9653 |
| VASP | r2scan+rvv10 | 600 | Ca2Hf3Se8S24 | 27.262 | 10 | −488.81441 | 0.185 | 0.7662 |
| VASP | r2scan+rvv10 | 600 | Ca2Hf3Se8S24 | 27.458 | 10 | −488.84460 | 0.137 | 0.6375 |
| VASP | r2scan+rvv10 | 600 | Ca2Hf3Se8S24 | 27.604 | 10 | −488.86118 | 0.107 | 0.5530 |
| VASP | r2scan+rvv10 | 600 | Ca2Hf3Se8S24 | 27.476 | 10 | −488.57077 | 0.329 | 1.2964 |
| VASP | r2scan+rvv10 | 600 | Ca2Hf3Se8S24 | 27.952 | 10 | −488.75333 | 0.158 | 0.7998 |
| VASP | r2scan+rvv10 | 600 | Ca2Hf3Se8S24 | 28.202 | 10 | −488.79813 | 0.099 | 0.6152 |
| VASP | r2scan+rvv10 | 600 | Ca2Hf3Se8S24 | 28.744 | 10 | −488.82442 | 0.020 | 0.3408 |
| VASP | r2scan+rvv10 | 600 | Ca2Hf3Se8S24 | 28.191 | 10 | −488.47580 | 0.325 | 1.0364 |
| VASP | r2scan+rvv10 | 600 | Ca2Hf3Se8S24 | 28.757 | 10 | −488.73807 | 0.123 | 0.4982 |
| VASP | r2scan+rvv10 | 600 | Ca2Hf3Se8S24 | 29.616 | 10 | −488.80141 | 0.001 | 0.2028 |
| VASP | r2scan+rvv10 | 600 | Ca2Hf3Se8S24 | 29.350 | 10 | −488.80576 | 0.022 | 0.2483 |
| VASP | r2scan+rvv10 | 600 | Ca2Hf3Se8S24 | 27.201 | 10 | −488.59727 | 0.329 | 1.2344 |
| VASP | r2scan+rvv10 | 600 | Ca2Hf3Se8S24 | 27.547 | 10 | −488.69993 | 0.217 | 0.9681 |
| VASP | r2scan+rvv10 | 600 | Ca2Hf3Se8S24 | 27.797 | 10 | −488.74974 | 0.154 | 0.7953 |
| VASP | r2scan+rvv10 | 600 | Ca2Hf3Se8S24 | 27.980 | 10 | −488.77562 | 0.116 | 0.6806 |
| VASP | r2scan+rvv10 | 600 | Ca2Hf3Se8S24 | 28.392 | 10 | −488.39735 | 0.390 | 1.4827 |
| VASP | r2scan+rvv10 | 600 | Ca2Hf3Se8S24 | 29.022 | 10 | −488.72380 | 0.137 | 0.5774 |
| VASP | r2scan+rvv10 | 600 | Ca2Hf3Se8S24 | 29.781 | 10 | −488.78735 | 0.016 | 0.2054 |
| VASP | r2scan+rvv10 | 600 | Ca2Hf3Se8S24 | 29.605 | 10 | −488.78924 | 0.033 | 0.2200 |
| VASP | r2scan+rvv10 | 600 | Ca2Hf3Se8S24 | 28.557 | 10 | −488.26872 | 0.342 | 1.7767 |
| VASP | r2scan+rvv10 | 600 | Ca2Hf3Se8S24 | 29.228 | 10 | −488.65160 | 0.107 | 0.7105 |
| VASP | r2scan+rvv10 | 600 | Ca2Hf3Se8S24 | 30.116 | 10 | −488.73178 | −0.000 | 0.2072 |
| VASP | r2scan+rvv10 | 600 | Ca2Hf3Se8S24 | 29.902 | 10 | −488.73369 | 0.014 | 0.2750 |
| VASP | r2scan+rvv10 | 600 | Ca2Hf3Se8S24 | 26.084 | 10 | −489.31679 | 0.110 | 0.3777 |
| VASP | r2scan+rvv10 | 600 | Ca2Hf3Se8S24 | 25.998 | 10 | −489.32005 | 0.132 | 0.3873 |
| VASP | r2scan+rvv10 | 600 | Ca2Hf3Se8S24 | 27.659 | 10 | −488.41950 | 0.395 | 1.5969 |
| VASP | r2scan+rvv10 | 600 | Ca2Hf3Se8S24 | 28.242 | 10 | −488.71961 | 0.160 | 0.8011 |
| VASP | r2scan+rvv10 | 600 | Ca2Hf3Se8S24 | 28.546 | 10 | −488.78792 | 0.087 | 0.5194 |
| VASP | r2scan+rvv10 | 600 | Ca2Hf3Se8S24 | 29.121 | 10 | −488.81990 | 0.009 | 0.2454 |
| VASP | r2scan+rvv10 | 600 | Ca2Hf3Se8S24 | 27.073 | 10 | −488.48982 | 0.398 | 1.3063 |
| VASP | r2scan+rvv10 | 600 | Ca2Hf3Se8S24 | 27.505 | 10 | −488.66189 | 0.241 | 0.9125 |
| VASP | r2scan+rvv10 | 600 | Ca2Hf3Se8S24 | 27.813 | 10 | −488.73983 | 0.158 | 0.6740 |
| VASP | r2scan+rvv10 | 600 | Ca2Hf3Se8S24 | 28.028 | 10 | −488.77513 | 0.113 | 0.5353 |
| VASP | r2scan+rvv10 | 600 | Ca2Hf3Se8S24 | 28.178 | 10 | −488.79196 | 0.086 | 0.4527 |
| VASP | r2scan+rvv10 | 600 | Ca2Hf3Se8S24 | 27.641 | 10 | −488.54141 | 0.330 | 1.1925 |
| VASP | r2scan+rvv10 | 600 | Ca2Hf3Se8S24 | 28.191 | 10 | −488.78902 | 0.128 | 0.6412 |
| VASP | r2scan+rvv10 | 600 | Ca2Hf3Se8S24 | 29.094 | 10 | −488.84988 | −0.006 | 0.2015 |
| VASP | r2scan+rvv10 | 600 | Ca2Hf3Se8S24 | 28.762 | 10 | −488.85657 | 0.025 | 0.3088 |
| VASP | r2scan+rvv10 | 600 | Ca2Hf3Se8S24 | 26.358 | 10 | −489.03704 | 0.169 | 0.7699 |
| VASP | r2scan+rvv10 | 600 | Ca2Hf3Se8S24 | 26.609 | 10 | −489.07992 | 0.092 | 0.6012 |
| VASP | r2scan+rvv10 | 600 | Ca2Hf3Se8S24 | 26.947 | 10 | −489.09516 | 0.021 | 0.4299 |
| VASP | r2scan+rvv10 | 600 | Ca2Hf3Se8S24 | 28.117 | 10 | −488.50399 | 0.356 | 1.3023 |
| VASP | r2scan+rvv10 | 600 | Ca2Hf3Se8S24 | 28.645 | 10 | −488.72951 | 0.151 | 0.6710 |
| VASP | r2scan+rvv10 | 600 | Ca2Hf3Se8S24 | 29.543 | 10 | −488.79300 | 0.009 | 0.2352 |
| VASP | r2scan+rvv10 | 600 | Ca2Hf3Se8S24 | 29.253 | 10 | −488.79767 | 0.036 | 0.3302 |
| VASP | r2scan+rvv10 | 600 | Ca2Hf3Se8S24 | 28.575 | 10 | −488.07144 | 0.355 | 2.4316 |
| VASP | r2scan+rvv10 | 600 | Ca2Hf3Se8S24 | 29.321 | 10 | −488.57689 | 0.103 | 0.8645 |
| VASP | r2scan+rvv10 | 600 | Ca2Hf3Se8S24 | 29.643 | 10 | −488.65347 | 0.051 | 0.5211 |
| VASP | r2scan+rvv10 | 600 | Ca2Hf3Se8S24 | 30.242 | 10 | −488.69202 | 0.002 | 0.2281 |
| VASP | r2scan+rvv10 | 600 | Ca2Hf3Se8S24 | 28.850 | 10 | −488.50111 | 0.307 | 1.0604 |
| VASP | r2scan+rvv10 | 600 | Ca2Hf3Se8S24 | 29.405 | 10 | −488.73614 | 0.112 | 0.4534 |
| VASP | r2scan+rvv10 | 600 | Ca2Hf3Se8S24 | 29.946 | 10 | −488.78059 | 0.026 | 0.2123 |
| VASP | r2scan+rvv10 | 600 | Ca2Hf3Se8S24 | 30.266 | 10 | −488.77387 | −0.008 | 0.1773 |
| VASP | r2scan+rvv10 | 600 | Ca2Hf3Se8S24 | 30.136 | 10 | −488.78299 | −0.001 | 0.1762 |
| VASP | r2scan+rvv10 | 600 | Ca2Hf3Se8S24 | 29.773 | 10 | −488.79532 | 0.027 | 0.1959 |
| VASP | r2scan+rvv10 | 600 | Ca2Hf3Se8S24 | 29.858 | 10 | −488.77442 | 0.005 | 0.1485 |
| VASP | r2scan+rvv10 | 600 | Ca2Hf3Se8S24 | 30.189 | 10 | −488.73985 | 0.004 | 0.1665 |
| VASP | r2scan+rvv10 | 600 | Ca2Hf3Se8S24 | 28.762 | 10 | −488.87641 | 0.027 | 0.1875 |
| VASP | r2scan+rvv10 | 600 | Ca2Hf3Se8S24 | 27.846 | 10 | −488.74827 | 0.149 | 0.5755 |
| VASP | r2scan+rvv10 | 600 | Ca2Hf3Se8S24 | 28.046 | 10 | −488.77864 | 0.108 | 0.4639 |
| VASP | r2scan+rvv10 | 600 | Ca2Hf3Se8S24 | 29.119 | 10 | −488.62485 | 0.081 | 0.6670 |
| VASP | r2scan+rvv10 | 600 | Ca2Hf3Se8S24 | 29.345 | 10 | −488.66267 | 0.050 | 0.4902 |
| VASP | r2scan+rvv10 | 600 | Ca2Hf3Se8S24 | 29.959 | 10 | −488.69391 | 0.003 | 0.2329 |
| VASP | r2scan+rvv10 | 600 | Ca2Hf3Se8S24 | 28.945 | 10 | −488.87535 | 0.020 | 0.1993 |
| VASP | r2scan+rvv10 | 600 | Ca2Hf3Se8S24 | 29.915 | 10 | −488.77797 | 0.001 | 0.1376 |
| VASP | r2scan+rvv10 | 600 | Ca2Hf3Se8S24 | 29.226 | 10 | −488.73333 | 0.043 | 0.2632 |
| VASP | r2scan+rvv10 | 600 | Ca2Hf3Se8S24 | 29.332 | 10 | −488.74152 | 0.031 | 0.2387 |
| VASP | r2scan+rvv10 | 600 | Ca2Hf3Se8S24 | 29.603 | 10 | −488.74925 | 0.008 | 0.1969 |
